# Thermal expansion and heat capacity: MgAlAt5, polymorph S4

The nominal charges in MgAlAt5 are Mg +2, Al +3 and At -1.

Thermal expansion and heat capacity of polymorph S4, from harmonic phonons in PET-MAD
| At 300 K | Value | Error bar | The bar covers |
| --- | --- | --- | --- |
| Volume expansion, first order (10⁻⁶/K) | 151.6 | ±142.8 | supercell, mesh and strain; the two theories |
| Grüneisen parameter, αBV/Cv | 1.18 | ±1.11 | supercell, mesh and strain; the two theories |
| Cp (J/(K mol of atoms)) | 25.51 | ±2.51 | supercell, mesh and strain; the expansion's bar |
| Vibrational entropy (J/(K mol of atoms)) | 55.09 | ±0.02 | supercell, mesh and strain |
| Static bulk modulus (GPa) | 7.4 | ±0.1 | supercell, mesh and strain |
| Cp (J/(g K)) | 0.162 | ±0.016 | supercell, mesh and strain; the expansion's bar |
| Debye temperature of the hot limit, from the mean square frequency (K) | 244 | not calculated | nothing |

Linear expansion of S4 at 300 K, to first order (10⁻⁶/K)
| Run | Along a | Along b | Along c | Least principal value | Middle | Greatest |
| --- | --- | --- | --- | --- | --- | --- |
| Main | 35.9 | 52.8 | 59.5 | 34.4 | 52.6 | 64.6 |
| Repeated with other settings | 36.0 | 53.1 | 60.7 | 34.7 | 52.9 | 65.6 |

Against temperature
| T (K) | Volume expansion, first order (10⁻⁶/K) | Volume expansion, quasi-harmonic over volume (10⁻⁶/K) | Cp, first order (J/(g K)) | Bulk modulus, quasi-harmonic over volume (GPa) |
| --- | --- | --- | --- | --- |
| 100 | 141.4 | 183.6 | 0.134 | 5.9 |
| 200 | 149.6 | none | 0.154 | none |
| 300 | 151.6 | none | 0.162 | none |

Sources of the error bar on the first-order volume expansion of S4, added in quadrature
| Source | Arithmetic | Change (10⁻⁶/K) |
| --- | --- | --- |
| supercell, mesh and strain | 153.09 − 151.61 | 1.48 |
| the two theories | (218.52 − 147.10) × 300/150 | 142.84 |

Limits and warnings
No bar covers anharmonicity beyond the quasi-harmonic level or the functional's error.
In S4 52% of the rms force at 600 K isn't harmonic, so its values at that temperature and above are rough.
For Mg in S4 47% of the rms force isn't harmonic at 300 K, so that element's motion is rough from there.
No separate long-range electric term is added to the phonons, so the splitting of longitudinal from transverse optical modes is missing at Γ and rough near it.
Values above room temperature assume that the phase survives.

Potential
The potential here is PET-MAD (pet-mad-s v1.6.0), an open one that learned r²SCAN and covers these elements. It has no spin–orbit coupling, and no bar covers that. At is given a mass of 209.99, and the heat and damage of radioactive decay are left out.

Wall time and hardware
The relaxation and the phonons at rest, under strain and at each volume, with their tests, in PET-MAD, for S4 (28 atoms in the cell): 328 s on 60 CPU cores, of which the potential used 32.
